# A search for the first reaction for F1-1: KRbTlP3O9

Its self-consistent runs, the preliminary ones and those for corrections included. Energies and band edges depend on the cutoff and k-points, and different programs and functionals share no zero
| Program | Functional | Cutoff (eV) | Cell | Å³/atom | k-points | Energy (eV) | Pressure (GPa) | Largest force (eV/Å) |
| --- | --- | --- | --- | --- | --- | --- | --- | --- |
| VASP | r2scan+rvv10 (spin) | 500 | K4P4O12 | 15.108 | 8 | −186.92475 |  | 0.0706 |
| VASP | r2scan+rvv10 | 600 | K4P4O12 | 14.535 | 6 | −187.02253 | 0.037 | 0.0201 |
| VASP | r2scan+rvv10 | 600 | K4P4O12 | 14.535 | 28 | −187.02270 | −0.005 | 0.0200 |
| VASP | r2scan+rvv10 (spin) | 500 | Rb4P4O12 | 16.598 | 8 | −217.75120 |  | 0.0317 |
| VASP | r2scan+rvv10 | 600 | Rb4P4O12 | 16.068 | 6 | −217.81595 | 0.047 | 0.0150 |
| VASP | r2scan+rvv10 | 600 | Rb4P4O12 | 16.068 | 25 | −217.81622 | 0.028 | 0.0167 |
| VASP | r2scan+rvv10 (spin) | 500 | Tl8P8O24 | 16.238 | 4 | −710.46755 |  | 0.1203 |
| VASP | r2scan+rvv10 | 600 | Tl8P8O24 | 15.539 | 3 | −710.66073 | 0.056 | 0.0112 |
| VASP | r2scan+rvv10 | 600 | Tl8P8O24 | 15.539 | 9 | −710.66923 | −0.011 | 0.0132 |
| VASP | r2scan+rvv10 | 600 | C1O2 | 650.000 | 1 | −25.19198 | −0.000 | 0.0070 |
| VASP | r2scan+rvv10 | 600 | C1O2 | 650.000 | 1 | −25.19197 | −0.000 | 0.0072 |
| VASP | r2scan+rvv10 (spin) | 500 | C4O8 | 17.268 | 4 | −101.83379 |  | 0.3835 |
| VASP | r2scan+rvv10 | 600 | C4O8 | 13.412 | 4 | −102.13508 | −0.073 | 0.0234 |
| VASP | r2scan+rvv10 | 600 | C4O8 | 13.446 | 4 | −102.13466 | −0.009 | 0.0006 |
| VASP | r2scan+rvv10 | 600 | C4O8 | 13.446 | 15 | −102.13500 | −0.185 | 0.0004 |
| VASP | r2scan+rvv10 (spin) | 500 | C4O8 | 14.733 | 6 | −102.00402 |  | 0.3249 |
| VASP | r2scan+rvv10 | 600 | C4O8 | 13.441 | 4 | −102.13432 | −0.038 | 0.0099 |
| VASP | r2scan+rvv10 | 600 | C4O8 | 13.441 | 15 | −102.13514 | −0.208 | 0.0097 |
| VASP | r2scan+rvv10 (spin) | 500 | C2O4 | 14.759 | 18 | −50.96311 |  | 0.3321 |
| VASP | r2scan+rvv10 | 600 | C2O4 | 13.429 | 15 | −51.01568 | −0.078 | 0.0307 |
| VASP | r2scan+rvv10 | 600 | C2O4 | 13.429 | 60 | −51.01582 | −0.232 | 0.0301 |
| VASP | r2scan+rvv10 (spin) | 500 | K4O10C4 | 13.971 | 10 | −162.16899 |  | 0.1249 |
| VASP | r2scan+rvv10 | 600 | K4O10C4 | 13.533 | 8 | −162.25311 | 0.023 | 0.0186 |
| VASP | r2scan+rvv10 | 600 | K4O10C4 | 13.533 | 30 | −162.25298 | −0.074 | 0.0182 |
| VASP | r2scan+rvv10 (spin) | 500 | K2P4O11 | 15.244 | 9 | −155.13724 |  | 0.0837 |
| VASP | r2scan+rvv10 | 600 | K2P4O11 | 14.490 | 6 | −155.21391 | 0.031 | 0.0248 |
| VASP | r2scan+rvv10 | 600 | K2P4O11 | 14.490 | 29 | −155.21397 | −0.025 | 0.0241 |
| VASP | r2scan+rvv10 (spin) | 500 | O8P3Rb1 | 12.949 | 8 | −116.14427 |  | 0.0736 |
| VASP | r2scan+rvv10 | 600 | O8P3Rb1 | 12.663 | 8 | −116.18126 | −0.086 | 0.0181 |
| VASP | r2scan+rvv10 | 600 | O8P3Rb1 | 12.663 | 35 | −116.18145 | −0.122 | 0.0164 |
| VASP | r2scan+rvv10 (spin) | 500 | Rb4C4O10 | 15.757 | 9 | −192.76368 |  | 0.1319 |
| VASP | r2scan+rvv10 | 600 | Rb4C4O10 | 15.266 | 6 | −192.84765 | 0.017 | 0.0122 |
| VASP | r2scan+rvv10 | 600 | Rb4C4O10 | 15.266 | 28 | −192.84811 | −0.081 | 0.0122 |
| VASP | r2scan+rvv10 (spin) | 500 | P3K1O8 | 12.535 | 8 | −108.39453 |  | 0.0761 |
| VASP | r2scan+rvv10 | 600 | P3K1O8 | 12.001 | 8 | −108.45301 | 0.012 | 0.0026 |
| VASP | r2scan+rvv10 | 600 | P3K1O8 | 12.001 | 35 | −108.45282 | 0.005 | 0.0023 |
| VASP | r2scan+rvv10 (spin) | 500 | O28P8Tl8 | 15.070 | 6 | −737.85975 |  | 0.2011 |
| VASP | r2scan+rvv10 | 600 | O28P8Tl8 | 14.445 | 6 | −738.12806 | 0.005 | 0.0135 |
| VASP | r2scan+rvv10 | 600 | O28P8Tl8 | 14.445 | 19 | −738.12967 | 0.005 | 0.0155 |
| VASP | r2scan+rvv10 (spin) | 500 | K4Tl4P8O28 | 15.144 | 6 | −569.04792 |  | 0.1202 |
| VASP | r2scan+rvv10 | 600 | K4Tl4P8O28 | 14.536 | 4 | −569.28654 | 0.102 | 0.0391 |
| VASP | r2scan+rvv10 | 600 | K4Tl4P8O28 | 14.536 | 17 | −569.28808 | 0.086 | 0.0377 |
| VASP | r2scan+rvv10 (spin) | 500 | Rb4Tl4P8O28 | 15.779 | 6 | −599.90024 |  | 0.2515 |
| VASP | r2scan+rvv10 | 600 | Rb4Tl4P8O28 | 15.016 | 4 | −600.24699 | 0.011 | 0.0150 |
| VASP | r2scan+rvv10 | 600 | Rb4Tl4P8O28 | 15.016 | 15 | −600.24857 | −0.010 | 0.0159 |
